# A pull to the peak of the stress for F1-1: Si3SnGeO9

Its self-consistent runs, the preliminary ones and those for corrections included. Energies and band edges depend on the cutoff and k-points, and different programs and functionals share no zero. A gap that is reported also takes in k-points off these meshes
| Program | Functional | Cutoff (eV) | Cell | Å³/atom | k-points | Energy (eV) | Band edges on its mesh (eV) | Pressure (GPa) | Largest force (eV/Å) |
| --- | --- | --- | --- | --- | --- | --- | --- | --- | --- |
| Our DFT code | r2scan+rvv10 | 500 | Sn4Ge4Si12O36 | 14.158 | 8 | −69521.22304 | 4.2918 7.5462 | 0.013 | 0.0098 |
| Our DFT code | r2scan+rvv10 | 500 | Sn4Ge4Si12O36 | 14.158 | 29 | −69521.22292 | 4.2901 7.5462 | 0.013 | 0.0099 |
| Our DFT code | r2scan+rvv10 | 500 | Sn4Ge4Si12O36 | 14.220 | 13 | −69521.21221 | 4.2340 7.5053 | −0.012 | 0.0021 |
| Our DFT code | r2scan+rvv10 | 500 | Sn4Ge4Si12O36 | 14.362 | 13 | −69521.19661 | 4.1132 7.3752 | −0.403 | 0.0013 |
| Our DFT code | r2scan+rvv10 | 500 | Sn4Ge4Si12O36 | 14.362 | 13 | −69521.20626 | 4.1514 7.3893 | −0.265 | 0.0017 |
| Our DFT code | r2scan+rvv10 | 500 | Sn4Ge4Si12O36 | 14.219 | 13 | −69521.20315 | 4.2592 7.5136 | −0.015 | 0.0011 |
| Our DFT code | r2scan+rvv10 | 500 | Sn4Ge4Si12O36 | 14.219 | 13 | −69521.19741 | 4.2566 7.4981 | −0.108 | 0.0022 |
| Our DFT code | r2scan+rvv10 | 500 | Sn4Ge4Si12O36 | 14.219 | 13 | −69521.19977 | 4.2518 7.5086 | −0.028 | 0.0008 |
| Our DFT code | r2scan+rvv10 | 500 | Sn4Ge4Si12O36 | 14.277 | 13 | −69521.21428 | 4.1936 7.4582 | −0.120 | 0.0016 |
| Our DFT code | r2scan+rvv10 | 500 | Sn4Ge4Si12O36 | 14.632 | 13 | −69521.08772 | 3.9334 7.1982 | −0.455 | 0.0014 |
| Our DFT code | r2scan+rvv10 | 500 | Sn4Ge4Si12O36 | 14.634 | 13 | −69521.09085 | 3.9303 7.1982 | −0.425 | 0.0013 |
| Our DFT code | r2scan+rvv10 | 500 | Sn4Ge4Si12O36 | 14.638 | 13 | −69521.09091 | 3.9270 7.1956 | −0.424 | 0.0011 |
| Our DFT code | r2scan+rvv10 | 500 | Sn4Ge4Si12O36 | 15.112 | 13 | −69520.73712 | 3.5768 6.8660 | −0.692 | 0.0007 |
| Our DFT code | r2scan+rvv10 | 500 | Sn4Ge4Si12O36 | 15.190 | 13 | −69520.75179 | 3.5307 6.8151 | −0.685 | 0.0017 |
| Our DFT code | r2scan+rvv10 | 500 | Sn4Ge4Si12O36 | 15.222 | 13 | −69520.75317 | 3.5076 6.7940 | −0.687 | 0.0009 |
| Our DFT code | r2scan+rvv10 | 500 | Sn4Ge4Si12O36 | 15.802 | 13 | −69520.31210 | 3.1037 6.4270 | −0.776 | 0.0009 |
| Our DFT code | r2scan+rvv10 | 500 | Sn4Ge4Si12O36 | 15.983 | 13 | −69520.38445 | 3.0305 6.3583 | −0.445 | 0.0005 |
| Our DFT code | r2scan+rvv10 | 500 | Sn4Ge4Si12O36 | 16.347 | 13 | −69520.35662 | 2.7677 6.1496 | −1.208 | 0.0018 |
| Our DFT code | r2scan+rvv10 | 500 | Sn4Ge4Si12O36 | 16.073 | 13 | −69520.44303 | 2.9293 6.3104 | −0.650 | 0.0012 |
| Our DFT code | r2scan+rvv10 | 500 | Sn4Ge4Si12O36 | 16.058 | 13 | −69520.44928 | 2.9315 6.3249 | −0.628 | 0.0018 |
| Our DFT code | r2scan+rvv10 | 500 | Sn4Ge4Si12O36 | 16.040 | 13 | −69520.45247 | 2.9385 6.3444 | −0.591 | 0.0006 |
| Our DFT code | r2scan+rvv10 | 500 | Sn4Ge4Si12O36 | 16.036 | 13 | −69520.45295 | 2.9410 6.3503 | −0.578 | 0.0006 |
| Our DFT code | r2scan+rvv10 | 500 | Sn4Ge4Si12O36 | 14.930 | 13 | −69520.94129 | 3.7137 6.9903 | −0.588 | 0.0017 |
| Our DFT code | r2scan+rvv10 | 500 | Sn4Ge4Si12O36 | 14.915 | 13 | −69520.94165 | 3.7246 7.0011 | −0.583 | 0.0013 |
| Our DFT code | r2scan+rvv10 | 500 | Sn4Ge4Si12O36 | 15.632 | 13 | −69520.54774 | 3.2031 6.5426 | −0.549 | 0.0010 |
| Our DFT code | r2scan+rvv10 | 500 | Sn4Ge4Si12O36 | 15.654 | 13 | −69520.55238 | 3.2006 6.5231 | −0.620 | 0.0011 |
| Our DFT code | r2scan+rvv10 | 500 | Sn4Ge4Si12O36 | 15.647 | 13 | −69520.55275 | 3.2097 6.5229 | −0.657 | 0.0019 |
| Our DFT code | r2scan+rvv10 | 500 | Sn4Ge4Si12O36 | 15.068 | 13 | −69520.85134 | 3.6149 6.8965 | −0.643 | 0.0012 |
| Our DFT code | r2scan+rvv10 | 500 | Sn4Ge4Si12O36 | 15.434 | 13 | −69520.65144 | 3.3572 6.6559 | −0.678 | 0.0004 |
| Our DFT code | r2scan+rvv10 | 500 | Sn4Ge4Si12O36 | 15.427 | 13 | −69520.65142 | 3.3628 6.6600 | −0.686 | 0.0018 |
